# Searches of neighbouring compositions: Sr3Sn2Mo7O28

DFT here is VASP in r²SCAN+rVV10. “The potential” is a learned interatomic potential.

MoO3, as DFT relaxed it:
Pnma; a 13.777, b 3.680, c 3.900, α 90.0, β 90.0, γ 90.0
Mo 4c 0.105 0.750 0.576
O 4c 0.066 0.250 0.499
O 4c 0.088 0.750 0.020
O 4c 0.226 0.750 0.534
Mo has 5 O at 1.67–2.18 Å, not counting any longer bonds.

The relaxation of MoO3 on the coarser k-mesh, printed by the script:
step   energy/eV  volume/Å³  force/(eV/Å)  pressure/GPa  cycles
   1  -208.94884    199.795        0.4641         0.558       9
   2   -208.9472    195.807        0.4588         1.442      11
   3  -208.99206    197.593        0.0873         0.055      12
   4  -208.99408    197.638        0.0252        -0.018      12
   5   -208.9942    197.722        0.0043         0.021      12

VASP's OSZICAR for MoO3, on the final 6×6×2 k-mesh:
       N       E                     dE             d eps       ncg     rms          rms(c)
DAV:   1    -0.209788555595E+03   -0.20979E+03   -0.35839E+00  8792   0.171E+01    0.563E+00
DAV:   2    -0.209326368185E+03    0.46219E+00   -0.20274E+00  9212   0.209E+01    0.490E+00
DAV:   3    -0.208996417070E+03    0.32995E+00   -0.30740E-01  8796   0.849E+00    0.958E-01
DAV:   4    -0.208999667587E+03   -0.32505E-02   -0.79479E-02  8274   0.198E+00    0.514E-01
DAV:   5    -0.209000245519E+03   -0.57793E-03   -0.89416E-03  8648   0.819E-01    0.207E-01
DAV:   6    -0.209000116609E+03    0.12891E-03   -0.83601E-04  8114   0.316E-01    0.700E-02
DAV:   7    -0.209000105258E+03    0.11352E-04   -0.38415E-04  8640   0.162E-01    0.263E-02
DAV:   8    -0.209000105782E+03   -0.52407E-06   -0.18212E-05  5520   0.576E-02
   1 F= -.20900011E+03 E0= -.20900011E+03  d E =-.113614E-11

SrMo3O10, as DFT relaxed it:
P-1; a 7.467, b 7.727, c 7.779, α 89.7, β 62.4, γ 89.0
Sr 2i 0.267 0.239 0.465
Mo 2i 0.248 0.713 0.029
Mo 2i 0.182 0.741 0.646
Mo 2i 0.261 0.213 0.972
O 2i 0.971 0.289 0.053
O 2i 0.247 0.997 0.924
O 2i 0.741 0.504 0.925
O 2i 0.207 0.563 0.504
O 2i 0.376 0.695 0.734
O 2i 0.705 0.083 0.502
O 2i 0.503 0.788 0.997
O 2i 0.673 0.691 0.249
O 2i 0.094 0.197 0.267
O 2i 0.077 0.797 0.251
Sr has 6 O at 2.44–2.53 Å; Mo has 5 O at 1.72–2.09 Å, not counting any longer bonds.

The relaxation of SrMo3O10 on the coarser k-mesh, printed by the script:
step   energy/eV  volume/Å³  force/(eV/Å)  pressure/GPa  cycles
   1  -380.72325     402.06        0.2572         0.764       9
   2  -380.72906    394.068        0.2399         1.151      12
   3  -380.74762    396.903        0.0935        -0.308      11
   4  -380.74911    397.873         0.039         0.025      11

VASP's OSZICAR for SrMo3O10, on the final 4×3×4 k-mesh:
       N       E                     dE             d eps       ncg     rms          rms(c)
DAV:   1    -0.380921994938E+03   -0.38092E+03   -0.58172E+00 11044   0.179E+01    0.120E+01
DAV:   2    -0.380766811923E+03    0.15518E+00   -0.60952E-01 11280   0.101E+01    0.663E+00
DAV:   3    -0.380783486635E+03   -0.16675E-01   -0.14520E-01 12040   0.394E+00    0.225E+00
DAV:   4    -0.380765585921E+03    0.17901E-01   -0.32461E-02 12144   0.240E+00    0.378E-01
DAV:   5    -0.380765113518E+03    0.47240E-03   -0.72796E-03 11704   0.646E-01    0.238E-01
DAV:   6    -0.380765221543E+03   -0.10803E-03   -0.13100E-03 11824   0.238E-01    0.162E-01
DAV:   7    -0.380765244966E+03   -0.23422E-04   -0.18481E-04 11568   0.101E-01    0.380E-02
DAV:   8    -0.380765243301E+03    0.16649E-05   -0.25965E-05  7440   0.556E-02
   1 F= -.38076524E+03 E0= -.38076524E+03  d E =-.350641E-25

SrMo2O7, as DFT relaxed it:
P21/m; a 3.936, b 10.868, c 6.529, α 90.0, β 107.4, γ 90.0
Sr 2e 0.402 0.250 0.821
Mo 4f 0.955 0.915 0.784
O 4f 0.094 0.923 0.160
O 4f 0.421 0.594 0.826
O 4f 0.772 0.610 0.515
O 2e 0.066 0.250 0.106
Sr has 10 O at 2.58–2.77 Å; Mo has 4 O at 1.72–1.95 Å.

The relaxation of SrMo2O7 on the coarser k-mesh, printed by the script:
step   energy/eV  volume/Å³  force/(eV/Å)  pressure/GPa  cycles
   1  -276.36124    266.499        0.2193         1.016       9
   2  -276.33389    261.204        0.2227         2.707      11
   3  -276.37889    266.515        0.0453        -0.206      11
   4  -276.37938    266.422        0.0038          0.03      13

VASP's OSZICAR for SrMo2O7, on the final 6×4×2 k-mesh:
       N       E                     dE             d eps       ncg     rms          rms(c)
DAV:   1    -0.276579085958E+03   -0.27658E+03   -0.39203E+00  8792   0.163E+01    0.108E+01
DAV:   2    -0.276383271422E+03    0.19581E+00   -0.69155E-01  9320   0.121E+01    0.588E+00
DAV:   3    -0.276385836542E+03   -0.25651E-02   -0.10840E-01  9680   0.451E+00    0.226E+00
DAV:   4    -0.276378181035E+03    0.76555E-02   -0.22476E-02  9304   0.173E+00    0.255E-01
DAV:   5    -0.276379014593E+03   -0.83356E-03   -0.84626E-03  9200   0.429E-01    0.195E-01
DAV:   6    -0.276378981438E+03    0.33155E-04   -0.65014E-04  9312   0.288E-01    0.919E-02
DAV:   7    -0.276378988137E+03   -0.66988E-05   -0.14886E-04  8560   0.730E-02    0.330E-02
DAV:   8    -0.276378979732E+03    0.84045E-05   -0.39617E-05  7136   0.761E-02    0.154E-02
DAV:   9    -0.276378980273E+03   -0.54013E-06   -0.83057E-06  4728   0.324E-02
   1 F= -.27637898E+03 E0= -.27637898E+03  d E =-.235597E-44

SrMo4O13, as DFT relaxed it:
P-1; a 6.120, b 6.390, c 7.334, α 70.3, β 86.2, γ 81.5
Sr 1d 0.500 0.000 0.000
Mo 2i 0.021 0.783 0.375
Mo 2i 0.416 0.389 0.350
O 2i 0.427 0.154 0.286
O 2i 0.876 0.073 0.846
O 2i 0.096 0.478 0.345
O 2i 0.488 0.590 0.142
O 2i 0.336 0.656 0.496
O 1b 0.000 0.000 0.500
O 2i 0.739 0.800 0.336
Sr has 8 O at 2.48–2.76 Å; Mo has 4 or 5 O at 1.70–2.11 Å, not counting any longer bonds.

The relaxation of SrMo4O13 on the coarser k-mesh, printed by the script:
step   energy/eV  volume/Å³  force/(eV/Å)  pressure/GPa  cycles
   1  -242.28202     265.37        0.2275         0.793       9
   2  -242.27441    270.707         0.242        -0.415      12
   3  -242.29996    266.827        0.0411        -0.056      13
   4  -242.30051    266.974        0.0058         0.003      14

VASP's OSZICAR for SrMo4O13, on the final 4×4×4 k-mesh:
       N       E                     dE             d eps       ncg     rms          rms(c)
DAV:   1    -0.242586174020E+03   -0.24259E+03   -0.39338E+00  9856   0.199E+01    0.796E+00
DAV:   2    -0.242377341033E+03    0.20883E+00   -0.96237E-01 11267   0.158E+01    0.427E+00
DAV:   3    -0.242303957611E+03    0.73383E-01   -0.20475E-01 10720   0.601E+00    0.271E+00
DAV:   4    -0.242302976255E+03    0.98136E-03   -0.67903E-02 10437   0.175E+00    0.764E-01
DAV:   5    -0.242300668615E+03    0.23076E-02   -0.64110E-03 10712   0.943E-01    0.165E-01
DAV:   6    -0.242300757721E+03   -0.89105E-04   -0.22401E-03 10641   0.287E-01    0.130E-01
DAV:   7    -0.242300790007E+03   -0.32286E-04   -0.21329E-04 10256   0.139E-01    0.578E-02
DAV:   8    -0.242300795587E+03   -0.55794E-05   -0.45057E-05  9480   0.685E-02    0.195E-02
DAV:   9    -0.242300800070E+03   -0.44834E-05   -0.76722E-06  5329   0.308E-02
   1 F= -.24230080E+03 E0= -.24230080E+03  d E =-.364014E-25

O, as DFT relaxed it:
C2/m; a 5.628, b 3.272, c 4.215, α 90.0, β 121.6, γ 90.0
O 4i 0.521 0.500 0.156
O–O contacts of 1.21 Å.

The relaxation of O on the coarser k-mesh, printed by the script:
step  energy/eV  volume/Å³  force/(eV/Å)  pressure/GPa  cycles
   1    -11.602     37.096        1.6861          -3.3      19
   2   -11.6032     36.359        1.6812        -3.323      12
   3   -11.6108     32.084        1.4125         -2.62      13
   4  -11.61164     31.813        1.3278         3.004      12
   5  -11.62405     36.474        0.3525        -0.935      14
   6  -11.62739     34.811        0.1658        -0.515      12
   7  -11.62689     31.366        0.0635          0.44      13
   8  -11.63092     33.064        0.2554        -0.515      13
   9  -11.63252     32.194          0.31        -0.506      11
  10  -11.63317      32.34        0.2846         0.635      12
  11  -11.63546     32.888        0.1296        -0.302      12
  12  -11.63578     32.996        0.1049        -0.259      11
  13  -11.63597     33.188        0.0408        -0.013      12
  14  -11.63599     33.132        0.0681        -0.212      12
  15  -11.63602     33.067        0.0033        -0.077      12

VASP's OSZICAR for O, on the final 13×12×9 k-mesh:
       N       E                     dE             d eps       ncg     rms          rms(c)
DAV:   1     0.924235187546E+02    0.92424E+02   -0.59968E+03 53452   0.733E+02
DAV:   2    -0.907791549631E+01   -0.10150E+03   -0.86574E+02 66642   0.289E+02
DAV:   3    -0.157691580353E+02   -0.66912E+01   -0.65895E+01 77135   0.691E+01
DAV:   4    -0.158821616989E+02   -0.11300E+00   -0.11291E+00 70098   0.115E+01
DAV:   5    -0.158847937027E+02   -0.26320E-02   -0.26316E-02 74327   0.192E+00
DAV:   6    -0.158848735420E+02   -0.79839E-04   -0.79832E-04 71868   0.349E-01    0.607E+00
DAV:   7    -0.115517171239E+02    0.43332E+01   -0.76151E-01 62070   0.124E+01    0.411E+00
DAV:   8    -0.116418191329E+02   -0.90102E-01   -0.29687E-01 72993   0.553E+00    0.193E+00
DAV:   9    -0.116138669820E+02    0.27952E-01   -0.87754E-02 82262   0.281E+00    0.983E-01
DAV:  10    -0.116348087841E+02   -0.20942E-01   -0.29323E-02 63256   0.196E+00    0.320E-01
DAV:  11    -0.116356508221E+02   -0.84204E-03   -0.21245E-03 70067   0.524E-01    0.127E-01
DAV:  12    -0.116357506184E+02   -0.99796E-04   -0.32597E-04 62289   0.226E-01    0.687E-02
DAV:  13    -0.116358714025E+02   -0.12078E-03   -0.10593E-04 60684   0.107E-01    0.123E-02
DAV:  14    -0.116358758479E+02   -0.44454E-05   -0.63748E-06 76452   0.201E-02    0.783E-03
DAV:  15    -0.116358775286E+02   -0.16807E-05   -0.58867E-06 61994   0.245E-02    0.395E-03
DAV:  16    -0.116358774535E+02    0.75158E-07   -0.82432E-07 63200   0.829E-03
   1 F= -.11635877E+02 E0= -.11635877E+02  d E =-.857000E-19  mag=     2.0000

The lowest states of the two searches for SnMo2O8, in the potential:
group  atoms  Å³/atom  meV/atom
P21/c     22    11.97       0.0
P-1       11    12.07       9.4
P-1       11    12.07       9.4
P2/c      22    12.03       9.8
P2/c      22    12.03       9.8
C2/c      22    12.03      13.6
C2/c      22    12.03      13.6
Aea2      22    11.88      14.9
C2/m      11    14.48      23.8
C2/m      11    14.49      23.8
Pmn21     22    17.18      25.3
P21/c     22    14.79      25.6

The lowest of them:
P21/c; a 10.059, b 4.747, c 5.532, α 90.0, β 94.4, γ 90.0
Sn 2b 0.500 0.000 0.000
Mo 4e 0.228 0.489 0.801
O 4e 0.580 0.320 0.214
O 4e 0.684 0.702 0.499
O 4e 0.084 0.180 0.220
O 4e 0.186 0.785 0.535
Sn has 6 O at 2.02–2.08 Å; Mo has 6 O at 1.68–2.15 Å.

The lowest states of the two searches for SnMoO5, in the potential:
group    atoms  Å³/atom  meV/atom
P21/c       28    12.14       0.0
P21/c       28    12.14       0.0
P-1         14    11.60      14.6
P-1         14    11.61      14.6
P21/c       28    11.62      18.1
P21/c       28    11.62      18.1
P212121     28    11.74      23.9
P212121     28    11.74      23.9
C2          14    11.55      39.0
C2          14    11.54      39.0
P21         28    12.11      39.8
P1          28    11.62      40.8

The lowest of them:
P21/c; a 9.942, b 5.030, c 7.270, α 90.0, β 110.7, γ 90.0
Sn 4e 0.374 0.748 0.244
Mo 4e 0.785 0.761 0.539
O 4e 0.564 0.920 0.362
O 4e 0.342 0.935 0.974
O 4e 0.177 0.554 0.069
O 4e 0.747 0.915 0.757
O 4e 0.053 0.378 0.354
Sn has 6 O at 1.98–2.15 Å; Mo has 5 O at 1.67–2.14 Å, not counting any longer bonds.

The lowest states of the two searches for SrMo2O7, in the potential:
group  atoms  Å³/atom  meV/atom
P21/m     20    13.32       0.0
P21/m     20    13.33       0.0
C2/c      20    13.34       0.5
C2/c      20    13.33       0.5
P-1       20    13.31       2.4
P-1       20    13.31       2.4
P1        20    13.33       2.6
P1        20    13.33       2.6
Ama2      20    13.33       4.3
Ama2      20    13.33       4.3
C2221     20    13.32       5.4
P-1       20    12.92       6.8

The lowest of them:
P21/m; a 3.945, b 10.894, c 6.507, α 90.0, β 107.6, γ 90.0
Sr 2e 0.580 0.750 0.179
Mo 4f 0.171 0.085 0.212
O 4f 0.935 0.077 0.840
O 4f 0.593 0.406 0.172
O 4f 0.255 0.389 0.482
O 2e 0.962 0.750 0.898
Sr has 10 O at 2.56–2.76 Å; Mo has 4 O at 1.71–1.95 Å.

The lowest states of the two searches for SrMo3O10, in the potential:
group  atoms  Å³/atom  meV/atom
P-1       28    14.36       0.0
P-1       28    14.05       1.4
Cmc21     28    14.54       3.1
Cm        14    15.11       7.2
Cm        14    15.11       7.2
P1        28    15.16       8.3
P-1       28    12.84       8.5
P-1       28    12.83       8.5
P21       28    14.27       8.5
C2        28    14.17       8.9
C2        28    14.20      10.4
C2        28    14.21      10.4

The lowest of them:
P-1; a 7.488, b 7.763, c 7.817, α 89.8, β 62.2, γ 89.1
Sr 2i 0.268 0.239 0.465
Mo 2i 0.248 0.713 0.026
Mo 2i 0.180 0.741 0.647
Mo 2i 0.261 0.213 0.975
O 2i 0.971 0.284 0.055
O 2i 0.250 0.998 0.931
O 2i 0.743 0.503 0.932
O 2i 0.211 0.563 0.504
O 2i 0.376 0.700 0.732
O 2i 0.711 0.082 0.498
O 2i 0.504 0.784 0.994
O 2i 0.673 0.697 0.247
O 2i 0.096 0.203 0.269
O 2i 0.077 0.794 0.249
Sr has 6 O at 2.43–2.54 Å; Mo has 5 O at 1.72–2.07 Å, not counting any longer bonds.

The lowest states of the two searches for SrMo4O13, in the potential:
group    atoms  Å³/atom  meV/atom
P-1         18    14.74       0.0
P1          36    14.75       6.1
P1          36    14.74       6.1
C2          18    14.70       6.9
C2          18    14.67       6.9
P1          54    14.51      11.0
P-1         36    14.54      11.2
P1          18    14.49      11.3
P-1         36    14.53      11.4
P1          36    14.74      11.7
P1          36    14.84      15.1
I41/amd     36    15.65      15.4

The lowest of them:
P-1; a 6.135, b 6.368, c 7.290, α 70.3, β 86.6, γ 81.7
Sr 1d 0.500 0.000 0.000
Mo 2i 0.019 0.781 0.377
Mo 2i 0.414 0.391 0.351
O 2i 0.426 0.153 0.289
O 2i 0.875 0.079 0.844
O 2i 0.093 0.473 0.347
O 2i 0.483 0.590 0.140
O 2i 0.336 0.653 0.496
O 1b 0.000 0.000 0.500
O 2i 0.738 0.802 0.330
Sr has 8 O at 2.48–2.71 Å; Mo has 4 or 5 O at 1.70–2.12 Å, not counting any longer bonds.

The lowest states of the two searches for Sr2Mo3O11, in the potential:
group  atoms  Å³/atom  meV/atom
P1        16    14.24       0.0
P1        16    14.24       0.0
P1        32    13.93       4.1
P1        16    14.93       7.1
P1        16    14.92       7.1
Cc        32    14.12       8.1
Cm        16    14.15       8.5
Cm        16    14.15       8.5
P1        16    14.64       8.9
P1        16    14.64       8.9
P1        16    14.61       9.4
P1        32    14.60      11.9

The lowest of them:
P1; a 5.257, b 6.972, c 7.155, α 71.1, β 71.9, γ 70.5
Sr 0.036 0.523 0.675
Sr 0.016 0.063 0.196
Mo 0.380 0.902 0.620
Mo 0.349 0.529 0.104
Mo 0.677 0.017 0.857
O 0.206 0.105 0.453
O 0.319 0.099 0.814
O 0.555 0.689 0.896
O 0.044 0.833 0.825
O 0.729 0.941 0.568
O 0.454 0.675 0.541
O 0.761 0.253 0.796
O 0.587 0.341 0.232
O 0.175 0.404 0.024
O 0.596 0.955 0.119
O 0.116 0.670 0.281
Sr has 8 O at 2.44–2.83 Å; Mo has 4 or 5 O at 1.72–2.14 Å, not counting any longer bonds.

The lowest states of the two searches for Sr3SnMo5O20, in the potential:
group  atoms  Å³/atom  meV/atom
P1        58    14.83       0.0
P1        58    14.10       1.0
P1        58    14.56       1.3
P1        58    14.78       1.7
P1        58    14.60       2.1
P1        58    14.75       2.5
P1        58    14.69       7.3
P1        58    15.01       8.4
P1        58    14.49       8.9
P1        58    14.77      10.4
P1        58    14.45      11.5
P1        58    14.67      12.1

The lowest of them:
P1; a 7.609, b 10.806, c 11.550, α 68.1, β 78.0, γ 82.3
Sr 0.301 0.017 0.465
Sr 0.416 0.632 0.062
Sr 0.359 0.318 0.684
Sr 0.773 0.043 0.627
Sr 0.938 0.496 0.954
Sr 0.649 0.574 0.393
Sn 0.033 0.107 0.010
Sn 0.669 0.221 0.130
Mo 0.170 0.628 0.590
Mo 0.993 0.305 0.296
Mo 0.455 0.321 0.382
Mo 0.697 0.655 0.662
Mo 0.241 0.983 0.784
Mo 0.355 0.349 0.997
Mo 0.435 0.932 0.155
Mo 0.772 0.902 0.352
Mo 0.882 0.788 0.071
Mo 0.776 0.339 0.754
O 0.994 0.873 0.359
O 0.252 0.510 0.977
O 0.682 0.465 0.622
O 0.549 0.403 0.054
O 0.695 0.999 0.445
O 0.339 0.540 0.512
O 0.762 0.697 0.016
O 0.691 0.197 0.749
O 0.504 0.947 0.291
O 0.836 0.057 0.175
O 0.001 0.325 0.697
O 0.073 0.686 0.096
O 0.453 0.167 0.093
O 0.411 0.760 0.210
O 0.425 0.041 0.659
O 0.076 0.975 0.701
O 0.212 0.992 0.114
O 0.148 0.272 0.003
O 0.612 0.947 0.029
O 0.315 0.831 0.885
O 0.209 0.121 0.846
O 0.974 0.948 0.964
O 0.830 0.248 0.948
O 0.788 0.783 0.228
O 0.474 0.487 0.276
O 0.601 0.301 0.489
O 0.523 0.197 0.309
O 0.672 0.746 0.476
O 0.770 0.510 0.798
O 0.765 0.790 0.685
O 0.478 0.359 0.848
O 0.216 0.794 0.556
O 0.153 0.528 0.751
O 0.925 0.438 0.346
O 0.849 0.318 0.182
O 0.212 0.327 0.212
O 0.471 0.660 0.710
O 0.992 0.147 0.422
O 0.248 0.278 0.478
O 0.958 0.624 0.553
Sr has 6 to 9 O at 2.36–2.93 Å; Sn has 6 O at 1.99–2.14 Å; Mo has 4 or 5 O at 1.69–2.18 Å, not counting any longer bonds.

The lowest states of the two searches for SrSn2Mo5O20, in the potential:
group  atoms  Å³/atom  meV/atom
P1        56    13.47       0.0
P1        56    13.47       0.0
P1        56    13.45       0.2
P1        56    13.45       0.2
P1        28    13.37       2.9
P1        56    13.38       5.5
P1        28    12.56       6.4
P1        56    13.39       6.9
P1        56    13.38       7.3
P1        56    13.37       7.3
P1        28    13.30       7.4
P1        28    13.31       7.6

The lowest of them:
P1; a 5.587, b 9.406, c 15.083, α 104.2, β 100.6, γ 90.3
Sr 0.986 0.335 0.332
Sr 0.954 0.837 0.332
Sn 0.720 0.816 0.896
Sn 0.576 0.675 0.659
Sn 0.722 0.315 0.896
Sn 0.695 0.174 0.661
Mo 0.517 0.584 0.412
Mo 0.076 0.431 0.616
Mo 0.652 0.138 0.085
Mo 0.161 0.374 0.083
Mo 0.216 0.551 0.883
Mo 0.507 0.083 0.414
Mo 0.151 0.930 0.616
Mo 0.652 0.639 0.084
Mo 0.160 0.873 0.083
Mo 0.214 0.051 0.883
O 0.629 0.685 0.535
O 0.399 0.486 0.649
O 0.531 0.987 0.957
O 0.800 0.260 0.026
O 0.686 0.833 0.767
O 0.747 0.587 0.347
O 0.414 0.681 0.856
O 0.902 0.541 0.116
O 0.244 0.643 0.360
O 0.885 0.556 0.672
O 0.407 0.503 0.118
O 0.933 0.634 0.865
O 0.641 0.262 0.188
O 0.999 0.433 0.501
O 0.131 0.339 0.187
O 0.195 0.916 0.784
O 0.448 0.401 0.406
O 0.230 0.747 0.618
O 0.302 0.208 0.029
O 0.051 0.927 0.957
O 0.518 0.185 0.537
O 0.117 0.933 0.502
O 0.535 0.488 0.956
O 0.800 0.761 0.026
O 0.696 0.333 0.767
O 0.732 0.140 0.363
O 0.410 0.185 0.862
O 0.903 0.040 0.116
O 0.214 0.090 0.349
O 0.399 0.055 0.673
O 0.406 0.003 0.120
O 0.926 0.132 0.860
O 0.635 0.763 0.186
O 0.859 0.985 0.647
O 0.127 0.834 0.186
O 0.194 0.414 0.784
O 0.566 0.900 0.408
O 0.998 0.247 0.618
O 0.304 0.710 0.027
O 0.053 0.426 0.957
Sr has 7 O at 2.48–2.71 Å; Sn has 5 or 6 O at 1.91–2.12 Å; Mo has 4 to 6 O at 1.70–2.20 Å, not counting any longer bonds.

The lowest states of the two searches for SrSnMo5O18, in the potential:
group  atoms  Å³/atom  meV/atom
P1        25    16.49       0.0
P1        25    16.49       0.0
Cm        25    14.65       2.9
P1        25    16.33       4.6
P1        25    13.46       5.2
P1        25    14.64       5.6
P1        50    13.58       5.7
P1        25    13.63       6.9
C2        50    13.61       7.7
P1        25    13.57      11.5
Pm        50    13.89      12.3
P1        25    13.60      13.0

The lowest of them:
P1; a 5.538, b 7.618, c 10.138, α 99.7, β 91.0, γ 101.7
Sr 0.023 0.332 0.810
Sn 0.400 0.251 0.315
Mo 0.853 0.037 0.131
Mo 0.118 0.627 0.324
Mo 0.554 0.554 0.068
Mo 0.395 0.005 0.599
Mo 0.622 0.574 0.607
O 0.892 0.176 0.013
O 0.552 0.797 0.601
O 0.395 0.701 0.253
O 0.467 0.357 0.149
O 0.314 0.113 0.465
O 0.706 0.816 0.049
O 0.640 0.452 0.438
O 0.131 0.399 0.350
O 0.277 0.559 0.990
O 0.196 0.040 0.724
O 0.669 0.111 0.263
O 0.384 0.453 0.681
O 0.869 0.627 0.214
O 0.708 0.464 0.937
O 0.667 0.153 0.660
O 0.149 0.038 0.203
O 0.890 0.583 0.698
O 0.116 0.772 0.480
Sr has 7 O at 2.47–2.62 Å; Sn has 6 O at 1.99–2.06 Å; Mo has 4 or 5 O at 1.71–2.19 Å, not counting any longer bonds.

The lowest states of the two searches for Sr2SnMo6O22, in the potential:
group  atoms  Å³/atom  meV/atom
P1        62    15.27       0.0
P1        62    16.23       3.7
P1        62    16.33       4.4
P1        62    15.11       4.5
P1        62    14.48       5.3
P1        62    15.95       5.4
P1        62    16.03       9.9
P1        62    14.22      10.3
P1        62    15.01      11.1
P1        62    14.11      12.7
P1        62    15.27      13.3
P1        62    14.30      13.6

The lowest of them:
P1; a 9.268, b 10.352, c 10.970, α 85.3, β 66.2, γ 79.4
Sr 0.886 0.010 0.102
Sr 0.127 0.179 0.509
Sr 0.542 0.365 0.369
Sr 0.673 0.675 0.956
Sn 0.366 0.452 0.957
Sn 0.950 0.686 0.589
Mo 0.736 0.342 0.991
Mo 0.277 0.131 0.093
Mo 0.344 0.746 0.372
Mo 0.573 0.803 0.663
Mo 0.767 0.665 0.235
Mo 0.181 0.427 0.730
Mo 0.721 0.462 0.626
Mo 0.084 0.453 0.322
Mo 0.844 0.980 0.780
Mo 0.262 0.826 0.004
Mo 0.521 0.987 0.375
Mo 0.765 0.035 0.502
O 0.868 0.455 0.924
O 0.086 0.152 0.096
O 0.419 0.740 0.199
O 0.724 0.631 0.705
O 0.129 0.752 0.435
O 0.793 0.821 0.540
O 0.738 0.253 0.137
O 0.389 0.250 0.986
O 0.965 0.035 0.450
O 0.024 0.033 0.710
O 0.165 0.894 0.904
O 0.571 0.994 0.207
O 0.774 0.228 0.873
O 0.364 0.960 0.040
O 0.329 0.915 0.444
O 0.529 0.956 0.578
O 0.825 0.757 0.088
O 0.371 0.396 0.612
O 0.845 0.316 0.619
O 0.235 0.396 0.381
O 0.103 0.835 0.156
O 0.885 0.803 0.752
O 0.709 0.042 0.696
O 0.744 0.982 0.346
O 0.683 0.195 0.489
O 0.434 0.148 0.425
O 0.346 0.654 0.968
O 0.759 0.982 0.951
O 0.200 0.449 0.886
O 0.697 0.534 0.200
O 0.994 0.320 0.339
O 0.941 0.532 0.497
O 0.671 0.475 0.490
O 0.104 0.290 0.719
O 0.932 0.613 0.279
O 0.084 0.576 0.675
O 0.542 0.442 0.772
O 0.203 0.465 0.146
O 0.595 0.770 0.356
O 0.509 0.837 0.834
O 0.400 0.596 0.428
O 0.460 0.703 0.644
O 0.543 0.451 0.026
O 0.264 0.142 0.252
Sr has 8 or 9 O at 2.45–3.03 Å; Sn has 6 O at 1.99–2.12 Å; Mo has 4 or 5 O at 1.68–2.19 Å, not counting any longer bonds.

The lowest states of the two searches for MoO3, in the potential:
group    atoms  Å³/atom  meV/atom
Pnma        16    12.49       0.0
Pnma        16    12.49       0.0
P21/m        8    12.48       0.4
P21/m        8    12.48       0.4
Cm          32    12.51       2.3
I23         16    13.03       2.3
P21/c       16    12.88       2.8
P21/c       16    12.87       2.8
P212121     16    12.94       2.9
P212121     16    12.94       2.9
C2/c        16    12.55       3.8
Pm          16    12.50       5.0

The lowest of them:
Pnma; a 13.706, b 3.690, c 3.951, α 90.0, β 90.0, γ 90.0
Mo 4c 0.102 0.750 0.587
O 4c 0.064 0.250 0.501
O 4c 0.088 0.750 0.022
O 4c 0.223 0.750 0.535
Mo has 4 O at 1.67–1.95 Å.
